# Searches of neighbouring compositions: Zn4HI7

DFT here is VASP in r²SCAN+rVV10. “The potential” is a learned interatomic potential.

Zn8HI15, as DFT relaxed it:
P-1; a 8.332, b 13.851, c 16.580, α 103.5, β 98.3, γ 105.4
Zn 2i 0.373 0.160 0.690
Zn 2i 0.297 0.621 0.388
Zn 2i 0.311 0.144 0.437
Zn 2i 0.791 0.621 0.401
Zn 2i 0.289 0.131 0.177
Zn 2i 0.419 0.662 0.914
Zn 2i 0.319 0.156 0.945
Zn 2i 0.891 0.655 0.920
H 2i 0.499 0.749 0.009
I 2i 0.343 0.047 0.797
I 2i 0.275 0.025 0.538
I 2i 0.892 0.741 0.557
I 2i 0.372 0.745 0.542
I 2i 0.692 0.277 0.727
I 2i 0.932 0.765 0.813
I 2i 0.984 0.499 0.369
I 2i 0.167 0.271 0.708
I 2i 0.519 0.505 0.628
I 2i 0.772 0.984 0.719
I 2i 0.399 0.743 0.787
I 2i 0.257 0.011 0.024
I 2i 0.940 0.771 0.076
I 2i 0.108 0.547 0.910
I 2i 0.418 0.477 0.113
Zn has 4 H/I at 1.66–2.64 Å.

The relaxation of Zn8HI15 on the coarser k-mesh, printed by the script:
step   energy/eV  volume/Å³  force/(eV/Å)  pressure/GPa  cycles
   1  -902.21562   1718.786        0.0655         0.139      20
   2  -902.23776   1753.367        0.0648        -0.058      14
   3   -902.2479    1755.24        0.0158        -0.067      13
   4  -902.24869   1749.492        0.0089          -0.1      12
   5  -902.19837   1709.298        0.0999         0.443      13
   6  -902.24721   1743.273        0.0124         0.056      14
   7   -902.2482   1746.236        0.0064        -0.102      16
   8  -902.24794   1744.768        0.0053         0.097      16
   9  -902.24817   1745.646        0.0041         0.084      16
  10  -902.24826   1745.978         0.003         0.103      18
  11  -902.24861    1748.15         0.002         0.034      17
  12  -902.24883   1750.073        0.0018        -0.031      15

VASP's OSZICAR for Zn8HI15, on the final 3×2×2 k-mesh:
       N       E                     dE             d eps       ncg     rms          rms(c)
DAV:   1    -0.902673933671E+03   -0.90267E+03   -0.11011E+01  6255   0.205E+01    0.630E+00
DAV:   2    -0.902425620222E+03    0.24831E+00   -0.16269E+00  6315   0.195E+01    0.377E+00
DAV:   3    -0.902449053508E+03   -0.23433E-01   -0.53023E-01  6120   0.149E+01    0.135E+00
DAV:   4    -0.902437893128E+03    0.11160E-01   -0.11370E-01  6285   0.903E+00    0.330E-01
DAV:   5    -0.902442084240E+03   -0.41911E-02   -0.54862E-02  6300   0.270E+00    0.332E-01
DAV:   6    -0.902442198147E+03   -0.11391E-03   -0.10091E-02  5730   0.227E+00    0.252E-01
DAV:   7    -0.902442394364E+03   -0.19622E-03   -0.26974E-03  5880   0.650E-01    0.194E-01
DAV:   8    -0.902442531070E+03   -0.13671E-03   -0.81874E-04  5775   0.548E-01    0.583E-02
DAV:   9    -0.902442459646E+03    0.71424E-04   -0.59185E-04  5730   0.722E-01    0.172E-02
DAV:  10    -0.902442463384E+03   -0.37375E-05   -0.15542E-04  4275   0.210E-01    0.113E-02
DAV:  11    -0.902442475417E+03   -0.12034E-04   -0.50624E-05  3600   0.126E-01
   1 F= -.90244248E+03 E0= -.90244248E+03  d E =-.784846E-15

Zn5H2I8, as DFT relaxed it:
C2; a 13.953, b 4.996, c 14.708, α 90.0, β 113.5, γ 90.0
Zn 2b 0.000 0.055 0.500
Zn 4c 0.828 0.573 0.277
Zn 4c 0.759 0.985 0.111
H 4c 0.160 0.778 0.807
I 4c 0.997 0.293 0.658
I 4c 0.822 0.794 0.435
I 4c 0.659 0.279 0.193
I 4c 0.118 0.268 0.951
Zn has 4 H/I at 1.65–2.64 Å.

The relaxation of Zn5H2I8 on the coarser k-mesh, printed by the script:
step   energy/eV  volume/Å³  force/(eV/Å)  pressure/GPa  cycles
   1   -251.7898     465.19        0.0771         0.147      14
   2  -251.78951    474.543        0.0804        -0.071      13
   3  -251.79476    470.122        0.0076        -0.007      15

VASP's OSZICAR for Zn5H2I8, on the final 5×4×2 k-mesh:
       N       E                     dE             d eps       ncg     rms          rms(c)
DAV:   1    -0.251849202215E+03   -0.25185E+03   -0.32785E+00  5456   0.185E+01    0.342E+00
DAV:   2    -0.251788815662E+03    0.60387E-01   -0.45477E-01  5640   0.191E+01    0.216E+00
DAV:   3    -0.251796778596E+03   -0.79629E-02   -0.12037E-01  5272   0.140E+01    0.690E-01
DAV:   4    -0.251793732612E+03    0.30460E-02   -0.26495E-02  5312   0.860E+00    0.105E-01
DAV:   5    -0.251794866497E+03   -0.11339E-02   -0.12144E-02  5480   0.173E+00    0.165E-01
DAV:   6    -0.251794980604E+03   -0.11411E-03   -0.90252E-04  5336   0.423E-01    0.184E-01
DAV:   7    -0.251794993681E+03   -0.13077E-04   -0.42680E-04  4744   0.114E+00    0.180E-01
DAV:   8    -0.251795120805E+03   -0.12712E-03   -0.45284E-04  5120   0.102E+00    0.158E-01
DAV:   9    -0.251795025065E+03    0.95740E-04   -0.22370E-04  5856   0.690E-01    0.113E-01
DAV:  10    -0.251794998016E+03    0.27050E-04   -0.74625E-05  3712   0.213E-01    0.974E-02
DAV:  11    -0.251794977503E+03    0.20512E-04   -0.21263E-05  3352   0.184E-01    0.860E-02
DAV:  12    -0.251794927205E+03    0.50298E-04   -0.48183E-05  3424   0.278E-01    0.546E-02
DAV:  13    -0.251794912094E+03    0.15112E-04   -0.28721E-05  3768   0.178E-01    0.411E-02
DAV:  14    -0.251794912264E+03   -0.17057E-06   -0.13086E-05  2960   0.322E-02
   1 F= -.25179491E+03 E0= -.25179491E+03  d E =-.796227E-11

Zn3H2I4, as DFT relaxed it:
C2/c; a 15.147, b 4.881, c 13.648, α 90.0, β 99.1, γ 90.0
Zn 4e 0.500 0.438 0.750
Zn 8f 0.849 0.452 0.228
H 8f 0.580 0.266 0.709
I 8f 0.573 0.758 0.897
I 8f 0.704 0.233 0.128
Zn has 4 H/I at 1.64–2.64 Å.

The relaxation of Zn3H2I4 on the coarser k-mesh, printed by the script:
step   energy/eV  volume/Å³  force/(eV/Å)  pressure/GPa  cycles
   1  -267.06936    494.702         0.078         0.003      14
   2  -267.06575     504.65        0.0822        -0.211      12
   3  -267.07664    498.167        0.0122        -0.019      14

VASP's OSZICAR for Zn3H2I4, on the final 5×3×2 k-mesh:
       N       E                     dE             d eps       ncg     rms          rms(c)
DAV:   1    -0.267118863370E+03   -0.26712E+03   -0.32437E+00  4560   0.140E+01    0.336E+00
DAV:   2    -0.267073429885E+03    0.45433E-01   -0.32800E-01  4880   0.146E+01    0.208E+00
DAV:   3    -0.267077475968E+03   -0.40461E-02   -0.91266E-02  4600   0.118E+01    0.552E-01
DAV:   4    -0.267075869278E+03    0.16067E-02   -0.22922E-02  4544   0.720E+00    0.112E-01
DAV:   5    -0.267076623661E+03   -0.75438E-03   -0.89749E-03  4648   0.124E+00    0.159E-01
DAV:   6    -0.267076616064E+03    0.75971E-05   -0.62768E-04  4616   0.647E-01    0.140E-01
DAV:   7    -0.267076649304E+03   -0.33240E-04   -0.19306E-04  3504   0.668E-01    0.106E-01
DAV:   8    -0.267076551240E+03    0.98064E-04   -0.18131E-04  4104   0.805E-01    0.359E-02
DAV:   9    -0.267076554602E+03   -0.33619E-05   -0.13693E-04  4128   0.345E-01    0.206E-02
DAV:  10    -0.267076560090E+03   -0.54886E-05   -0.53264E-05  3856   0.752E-02    0.208E-02
DAV:  11    -0.267076557201E+03    0.28892E-05   -0.13191E-06  2048   0.532E-02
   1 F= -.26707656E+03 E0= -.26707656E+03  d E =-.123192E-20

ZnHI, as DFT relaxed it:
C2221; a 4.799, b 12.415, c 4.540, α 90.0, β 90.0, γ 90.0
Zn 4a 0.818 0.000 0.000
H 4b 0.000 0.933 0.750
I 4b 0.500 0.853 0.250
Zn has 4 H/I at 1.65–2.64 Å.

The relaxation of ZnHI on the coarser k-mesh, printed by the script:
step  energy/eV  volume/Å³  force/(eV/Å)  pressure/GPa  cycles
   1  -74.40169     134.75        0.0986        -0.144       9
   2  -74.39996    137.461        0.0929        -0.456      14
   3  -74.40494    135.261        0.0051        -0.006      12

VASP's OSZICAR for ZnHI, on the final 5×5×4 k-mesh:
       N       E                     dE             d eps       ncg     rms          rms(c)
DAV:   1    -0.744391703832E+02   -0.74439E+02   -0.11291E+00  3684   0.192E+01    0.169E+00
DAV:   2    -0.744036469146E+02    0.35523E-01   -0.25879E-01  3600   0.197E+01    0.980E-01
DAV:   3    -0.744051017255E+02   -0.14548E-02   -0.15465E-02  4200   0.359E+00    0.534E-01
DAV:   4    -0.744050387617E+02    0.62964E-04   -0.25240E-03  3844   0.457E-01    0.515E-02
DAV:   5    -0.744050442095E+02   -0.54478E-05   -0.25344E-04  3848   0.296E-01    0.692E-02
DAV:   6    -0.744050443641E+02   -0.15457E-06   -0.13983E-05  3696   0.261E-02
   1 F= -.74405044E+02 E0= -.74405044E+02  d E =-.208230E-23

ZnI2, as DFT relaxed it:
P42/nmc (origin choice 1); a 4.166, b 4.166, c 12.411, α 90.0, β 90.0, γ 90.0
Zn 2b 0.000 0.000 0.500
I 4d 0.500 0.000 0.129
Zn has 4 I at 2.63 Å.

The relaxation of ZnI2 on the coarser k-mesh, printed by the script:
step   energy/eV  volume/Å³  force/(eV/Å)  pressure/GPa  cycles
   1  -118.32375    224.837        0.0446        -0.322      12
   2  -118.33454     220.36         0.048        -0.074      14
   3  -118.33883    215.457        0.0029         0.021      16

VASP's OSZICAR for ZnI2, on the final 6×6×2 k-mesh:
       N       E                     dE             d eps       ncg     rms          rms(c)
DAV:   1    -0.118426712681E+03   -0.11843E+03   -0.17037E+00  2600   0.248E+01    0.250E+00
DAV:   2    -0.118374204522E+03    0.52508E-01   -0.43276E-01  2336   0.213E+01    0.152E+00
DAV:   3    -0.118376528462E+03   -0.23239E-02   -0.19949E-02  2720   0.376E+00    0.691E-01
DAV:   4    -0.118376239558E+03    0.28890E-03   -0.27633E-03  2240   0.589E-01    0.597E-02
DAV:   5    -0.118376226226E+03    0.13333E-04   -0.20569E-04  2624   0.254E-01    0.759E-02
DAV:   6    -0.118376227524E+03   -0.12979E-05   -0.12685E-05  2296   0.236E-02
   1 F= -.11837623E+03 E0= -.11837623E+03  d E =-.163105E-11

H, as DFT relaxed it:
I4/mmm; a 3.259, b 3.259, c 4.377, α 90.0, β 90.0, γ 90.0
H 4e 0.000 0.000 0.915
H–H contacts of 0.74 Å.

The relaxation of H on the coarser k-mesh, printed by the script:
step  energy/eV  volume/Å³  force/(eV/Å)  pressure/GPa  cycles
   1   -6.82099     34.557         0.032         -0.14       6
   2   -6.82119      33.87        0.0397        -0.134       6
   3   -6.82227     30.466        0.0217        -0.165       7
   4   -6.82317     26.447        0.0474        -0.107       7
   5   -6.82291     23.083        0.0153        -0.062       7
   6   -6.82331     23.448         0.062         -0.21       7
   7    -6.8239     23.704        0.0618        -0.221       7
   8   -6.82457     23.998        0.0832        -0.002       7
   9   -6.82453     23.014        0.0887         0.046       7
  10   -6.82455     22.412        0.0557         0.019       7
  11   -6.82479      22.33        0.0731          0.05       7
  12    -6.8253       22.6         0.022        -0.061       7
  13   -6.82558     22.986        0.0354        -0.061       7
  14   -6.82573     23.313        0.0419        -0.207       7
  15   -6.82569     23.245        0.0016        -0.133       7

VASP's OSZICAR for H, on the final 13×13×14 k-mesh:
       N       E                     dE             d eps       ncg     rms          rms(c)
DAV:   1    -0.682544131558E+01   -0.68254E+01   -0.38295E-02 18092   0.843E-01    0.783E-02
DAV:   2    -0.682555850059E+01   -0.11719E-03   -0.34585E-04 23426   0.702E-02    0.542E-02
DAV:   3    -0.682563511415E+01   -0.76614E-04   -0.16142E-04 18746   0.566E-02    0.111E-02
DAV:   4    -0.682563195638E+01    0.31578E-05   -0.13531E-05 18740   0.160E-02    0.620E-03
DAV:   5    -0.682563390559E+01   -0.19492E-05   -0.34275E-06 20336   0.896E-03    0.999E-04
DAV:   6    -0.682563388909E+01    0.16495E-07   -0.69452E-08 20978   0.119E-03
   1 F= -.68256339E+01 E0= -.68256339E+01  d E =-.285299E-10

The lowest states of the two searches for ZnH2, in the potential:
group  atoms  Å³/atom  meV/atom
P1        24    15.86       0.0
P1        24    15.86       0.0
P1        24    15.92       0.0
P1        24    15.92       0.0
P1        24    15.95       0.1
P1        48    15.91       0.1
P1        24    15.89       0.1
P1        24    16.38       0.8
P1        48    15.19       0.8
P1        48    15.24       0.9
P1        24    15.18       0.9
P1        24    15.25       0.9

The lowest of them:
P1; a 4.443, b 5.125, c 16.796, α 95.2, β 92.2, γ 90.0
Zn 0.171 0.787 0.581
Zn 0.671 0.537 0.581
Zn 0.815 0.741 0.425
Zn 0.315 0.991 0.425
Zn 0.171 0.287 0.581
Zn 0.671 0.037 0.581
Zn 0.815 0.241 0.425
Zn 0.315 0.491 0.425
H 0.318 0.546 0.055
H 0.299 0.014 0.951
H 0.239 0.029 0.189
H 0.344 0.092 0.220
H 0.282 0.474 0.787
H 0.180 0.423 0.816
H 0.221 0.491 0.085
H 0.200 0.940 0.920
H 0.818 0.980 0.055
H 0.696 0.502 0.921
H 0.737 0.580 0.189
H 0.845 0.533 0.219
H 0.777 0.915 0.786
H 0.685 0.975 0.818
H 0.725 0.052 0.085
H 0.802 0.447 0.951
Zn has 2 to 6 H at 3.52–4.64 Å; H–H contacts of 0.74 Å.

The lowest states of the two searches for ZnHI, in the potential:
group    atoms  Å³/atom  meV/atom
C2221        6    22.46       0.0
C2221        6    22.46       0.0
I-42d       24    22.48       1.9
Pnna        24    22.64       2.8
P21         18    22.59       3.5
P21/c       12    23.76       4.1
P21/c       12    23.76       4.1
P21         24    22.51       6.3
Cmc21        6    23.70       9.6
Pnma        12    23.68      10.0
P21         12    22.83      10.0
P212121     12    22.54      12.3

The lowest of them:
C2221; a 4.822, b 12.257, c 4.560, α 90.0, β 90.0, γ 90.0
Zn 4a 0.816 0.000 0.500
H 4b 0.000 0.933 0.250
I 4b 0.500 0.851 0.750
Zn has 4 H/I at 1.66–2.63 Å.

The lowest states of the two searches for Zn3H2I4, in the potential:
group  atoms  Å³/atom  meV/atom
C2/c      18    27.48       0.0
C2         9    27.46       0.4
C2         9    27.46       0.4
C2        18    27.50       1.6
P-1       18    28.26       3.6
C2        27    27.58       3.6
P1        18    28.27       4.0
P1        18    28.25       4.9
C2         9    28.50       5.9
P1        27    28.58       6.3
P1        18    28.81       6.8
P1         9    29.07       7.6

The lowest of them:
P-1; a 4.911, b 7.940, c 13.529, α 99.1, β 90.0, γ 108.0
Zn 2i 0.061 0.000 0.250
Zn 2i 0.700 0.304 0.772
Zn 2i 0.604 0.304 0.272
H 2i 0.152 0.839 0.292
H 2i 0.313 0.160 0.208
I 2i 0.667 0.851 0.102
I 2i 0.063 0.595 0.873
I 2i 0.469 0.406 0.627
I 2i 0.817 0.149 0.398
Zn has 4 H/I at 1.65–2.64 Å.

The lowest states of the two searches for Zn5H2I8, in the potential:
group  atoms  Å³/atom  meV/atom
C2        15    31.01       0.0
C2        15    31.01       0.0
C2        15    31.16       2.9
C2        15    31.17       2.9
P1        30    31.30       3.1
C2        30    31.19       3.7
P2        30    31.39       4.7
C2        15    31.29       5.6
P1        15    31.58       5.6
C2        30    31.96       7.4
C2        15    32.13       7.8
P1        30    31.38       8.5

The lowest of them:
C2; a 13.818, b 5.009, c 14.648, α 90.0, β 113.4, γ 90.0
Zn 2b 0.000 0.057 0.500
Zn 4c 0.828 0.574 0.277
Zn 4c 0.759 0.984 0.110
H 4c 0.158 0.778 0.806
I 4c 0.996 0.294 0.658
I 4c 0.821 0.795 0.435
I 4c 0.659 0.279 0.192
I 4c 0.117 0.267 0.951
Zn has 4 H/I at 1.66–2.63 Å.

The lowest states of the two searches for Zn2H3I, in the potential:
group   atoms  Å³/atom  meV/atom
Pnma       24    16.97       0.0
Aem2       24    17.07       1.4
P21        24    17.09       1.6
P21        24    17.10       1.8
Pmn21      12    17.11       1.8
Pmn21      12    17.13       1.8
P21212     12    17.12       2.2
P21212     12    17.14       2.2
Cmc21      24    17.11       2.5
Pnma       24    17.24       4.7
Pnma       24    17.24       4.7
C2/c       12    17.44       6.4

The lowest of them:
Pnma; a 13.145, b 6.592, c 4.700, α 90.0, β 90.0, γ 90.0
Zn 8d 0.812 0.533 0.353
H 8d 0.700 0.028 0.205
H 4c 0.861 0.750 0.238
I 4c 0.055 0.750 0.780
Zn has 4 H/I at 1.66–2.63 Å.

The lowest states of the two searches for Zn8HI15, in the potential:
group  atoms  Å³/atom  meV/atom
P-1       48    35.81       0.0
P-1       48    35.76       0.8
Pm        48    35.27       1.8
Cm        48    35.28       1.9
P-1       48    36.17       2.0
Pm        48    35.10       2.4
Cm        48    35.12       2.8
C2        24    35.80       2.9
Pm        48    35.37       3.4
C2        24    35.74       3.8
P2        48    35.28       4.4
P1        48    35.47       4.6

The lowest of them:
P-1; a 8.281, b 13.758, c 16.496, α 103.7, β 97.9, γ 105.5
Zn 2i 0.372 0.160 0.689
Zn 2i 0.296 0.620 0.389
Zn 2i 0.311 0.143 0.435
Zn 2i 0.791 0.620 0.400
Zn 2i 0.287 0.130 0.176
Zn 2i 0.416 0.661 0.914
Zn 2i 0.321 0.156 0.944
Zn 2i 0.889 0.653 0.919
H 2i 0.494 0.749 0.010
I 2i 0.339 0.044 0.795
I 2i 0.273 0.023 0.537
I 2i 0.893 0.742 0.557
I 2i 0.371 0.745 0.545
I 2i 0.693 0.276 0.725
I 2i 0.933 0.764 0.811
I 2i 0.982 0.496 0.369
I 2i 0.165 0.272 0.709
I 2i 0.521 0.507 0.629
I 2i 0.775 0.988 0.720
I 2i 0.399 0.744 0.788
I 2i 0.256 0.010 0.023
I 2i 0.939 0.770 0.075
I 2i 0.104 0.542 0.906
I 2i 0.420 0.479 0.114
Zn has 4 H/I at 1.67–2.63 Å.

The lowest states of the two searches for ZnI, in the potential:
group    atoms  Å³/atom  meV/atom
C2/m         8    30.80       0.0
C2/m         8    30.79       0.0
P63/mmc      8    31.60      10.9
P63/mmc      8    31.60      11.0
R3m          4    31.61      11.4
R3m          4    31.61      11.4
P3m1         8    31.61      11.9
P63/mmc      8    31.62      11.9
Cm           8    31.63      11.9
R-3m         4    31.64      12.4
R-3m         4    31.64      12.4
Cm           8    31.63      12.4

The lowest of them:
C2/m; a 15.477, b 4.092, c 9.824, α 90.0, β 127.6, γ 90.0
Zn 4i 0.047 0.000 0.150
Zn 4i 0.667 0.500 0.051
I 4i 0.180 0.000 0.778
I 4i 0.900 0.500 0.645
Zn has 2 or 3 I at 2.62–2.81 Å.
